# A shear to the peak of the stress for S9: VCo5F20

Its self-consistent runs, the preliminary ones and those for corrections included. Energies and band edges depend on the cutoff and k-points, and different programs and functionals share no zero. A gap that is reported also takes in k-points off these meshes
| Program | Functional | Cutoff (eV) | Cell | Å³/atom | k-points | Energy (eV) | Band edges on its mesh (eV) | Pressure (GPa) | Largest force (eV/Å) |
| --- | --- | --- | --- | --- | --- | --- | --- | --- | --- |
| Our DFT code | r2scan+rvv10 (spin) | 500 | Co5V1F20 | 11.621 | 18 | −44759.30191 | 3.4701 4.2652 | −0.874 | 0.1950 |
| Our DFT code | r2scan+rvv10 (spin) | 500 | Co5V1F20 | 11.688 | 31 | −44759.33228 | 3.4686 4.2086 | 0.008 | 0.0073 |
| Our DFT code | r2scan+rvv10 (spin) | 500 | Co5V1F20 | 11.688 | 76 | −44759.33235 | 3.4685 4.2063 | 0.008 | 0.0073 |
| Our DFT code | r2scan+rvv10 (spin) | 500 | Co5V1F20 | 11.688 | 71 | −44759.33237 | 3.4686 4.2071 | 0.008 | 0.0073 |
| Our DFT code | r2scan+rvv10 (spin) | 500 | Co5V1F20 | 11.688 | 62 | −44759.32906 | 3.4685 4.2100 | 0.109 | 0.0016 |
| Our DFT code | r2scan+rvv10 (spin) | 500 | Co5V1F20 | 11.804 | 62 | −44759.32370 | 3.3297 4.0927 | −0.324 | 0.0019 |
| Our DFT code | r2scan+rvv10 (spin) | 500 | Co5V1F20 | 11.804 | 62 | −44759.32419 | 3.3368 4.0870 | −0.284 | 0.0020 |
| Our DFT code | r2scan+rvv10 (spin) | 500 | Co5V1F20 | 11.804 | 62 | −44759.32323 | 3.3395 4.0787 | −0.296 | 0.0019 |
| Our DFT code | r2scan+rvv10 (spin) | 500 | Co5V1F20 | 11.688 | 62 | −44759.32371 | 3.4751 4.2153 | 0.118 | 0.0005 |
| Our DFT code | r2scan+rvv10 (spin) | 500 | Co5V1F20 | 11.688 | 62 | −44759.32661 | 3.4616 4.2145 | 0.088 | 0.0010 |
| Our DFT code | r2scan+rvv10 (spin) | 500 | Co5V1F20 | 11.719 | 62 | −44759.32937 | 3.4335 4.1764 | −0.001 | 0.0011 |
| Our DFT code | r2scan+rvv10 (spin) | 500 | Co5V1F20 | 11.812 | 62 | −44759.28680 | 3.3241 4.0835 | 0.032 | 0.0013 |
| Our DFT code | r2scan+rvv10 (spin) | 500 | Co5V1F20 | 11.822 | 62 | −44758.94557 | 3.1985 3.9498 | −0.505 | 0.0017 |
| Our DFT code | r2scan+rvv10 (spin) | 500 | Co5V1F20 | 11.841 | 62 | −44759.25105 | 3.4529 3.9394 | −0.029 | 0.0018 |
| Our DFT code | r2scan+rvv10 (spin) | 500 | Co5V1F20 | 11.646 | 62 | −44759.29942 | 3.6664 4.1311 | 0.554 | 0.0009 |
| Our DFT code | r2scan+rvv10 (spin) | 500 | Co5V1F20 | 11.847 | 62 | −44759.30954 | 3.4428 3.9208 | −0.131 | 0.0022 |
| Our DFT code | r2scan+rvv10 (spin) | 500 | Co5V1F20 | 11.808 | 62 | −44758.72965 |  | −0.366 | 0.0026 |
| Our DFT code | r2scan+rvv10 (spin) | 500 | Co5V1F20 | 11.559 | 62 | −44758.72835 |  | 0.510 | 0.0011 |
| Our DFT code | r2scan+rvv10 (spin) | 500 | Co5V1F20 | 11.712 | 62 | −44758.73656 |  | −0.030 | 0.0020 |
| Our DFT code | r2scan+rvv10 (spin) | 500 | Co5V1F20 | 11.707 | 62 | −44758.73684 |  | −0.021 | 0.0016 |
| Our DFT code | r2scan+rvv10 (spin) | 500 | Co5V1F20 | 11.701 | 62 | −44758.73688 |  | 0.004 | 0.0018 |
| Our DFT code | r2scan+rvv10 (spin) | 500 | Co5V1F20 | 11.750 | 62 | −44759.32062 | 3.3977 4.1452 | 0.001 | 0.0025 |
| Our DFT code | r2scan+rvv10 (spin) | 500 | Co5V1F20 | 11.750 | 62 | −44759.32062 | 3.3968 4.1448 | −0.002 | 0.0013 |
| Our DFT code | r2scan+rvv10 (spin) | 500 | Co5V1F20 | 11.782 | 62 | −44759.30631 | 3.3604 4.1136 | 0.009 | 0.0014 |
| Our DFT code | r2scan+rvv10 (spin) | 500 | Co5V1F20 | 11.783 | 62 | −44759.30630 | 3.3584 4.1115 | 0.004 | 0.0015 |
| Our DFT code | r2scan+rvv10 (spin) | 500 | Co5V1F20 | 11.817 | 62 | −44759.28682 | 3.3195 4.0782 | 0.019 | 0.0011 |
| Our DFT code | r2scan+rvv10 (spin) | 500 | Co5V1F20 | 11.823 | 62 | −44759.28684 | 3.3123 4.0712 | −0.006 | 0.0010 |
| Our DFT code | r2scan+rvv10 (spin) | 500 | Co5V1F20 | 11.822 | 62 | −44759.28683 | 3.3142 4.0731 | 0.007 | 0.0022 |
| Our DFT code | r2scan+rvv10 (spin) | 500 | Co5V1F20 | 11.823 | 62 | −44759.28683 | 3.3131 4.0721 | −0.003 | 0.0011 |
| Our DFT code | r2scan+rvv10 (spin) | 500 | Co5V1F20 | 11.862 | 62 | −44759.26261 | 3.2711 4.0329 | 0.003 | 0.0015 |
| Our DFT code | r2scan+rvv10 (spin) | 500 | Co5V1F20 | 11.863 | 62 | −44759.26261 | 3.2696 4.0316 | −0.002 | 0.0008 |
| Our DFT code | r2scan+rvv10 (spin) | 500 | Co5V1F20 | 11.904 | 62 | −44759.23396 | 3.2277 3.9911 | 0.006 | 0.0006 |
| Our DFT code | r2scan+rvv10 (spin) | 500 | Co5V1F20 | 11.944 | 62 | −44759.20112 | 3.1855 3.9508 | 0.019 | 0.0007 |
| Our DFT code | r2scan+rvv10 (spin) | 500 | Co5V1F20 | 11.948 | 62 | −44759.20113 | 3.1819 3.9472 | 0.009 | 0.0010 |
| Our DFT code | r2scan+rvv10 (spin) | 500 | Co5V1F20 | 11.992 | 62 | −44759.16450 | 3.1359 3.9031 | 0.016 | 0.0010 |
| Our DFT code | r2scan+rvv10 (spin) | 500 | Co5V1F20 | 11.994 | 62 | −44759.16454 | 3.1332 3.9006 | −0.001 | 0.0020 |
| Our DFT code | r2scan+rvv10 (spin) | 500 | Co5V1F20 | 12.041 | 62 | −44759.12450 | 3.0850 3.8548 | 0.014 | 0.0015 |
| Our DFT code | r2scan+rvv10 (spin) | 500 | Co5V1F20 | 12.043 | 62 | −44759.12453 | 3.0829 3.8526 | −0.001 | 0.0016 |
| Our DFT code | r2scan+rvv10 (spin) | 500 | Co5V1F20 | 12.091 | 62 | −44759.08142 | 3.0328 3.8046 | 0.011 | 0.0015 |
| Our DFT code | r2scan+rvv10 (spin) | 500 | Co5V1F20 | 12.140 | 62 | −44759.09933 | 3.1249 3.6282 | −0.016 | 0.0007 |
| Our DFT code | r2scan+rvv10 (spin) | 500 | Co5V1F20 | 12.145 | 62 | −44759.10363 | 3.1181 3.6242 | −0.046 | 0.0010 |
| Our DFT code | r2scan+rvv10 (spin) | 500 | Co5V1F20 | 12.139 | 62 | −44759.10435 | 3.1225 3.6315 | −0.040 | 0.0017 |
| Our DFT code | r2scan+rvv10 (spin) | 500 | Co5V1F20 | 12.133 | 62 | −44759.10420 | 3.1284 3.6375 | −0.021 | 0.0013 |
| Our DFT code | r2scan+rvv10 (spin) | 500 | Co5V1F20 | 12.128 | 62 | −44759.10410 | 3.1335 3.6425 | −0.005 | 0.0011 |
| Our DFT code | r2scan+rvv10 (spin) | 500 | Co5V1F20 | 12.067 | 62 | −44759.10335 | 3.0584 3.8284 | 0.011 | 0.0024 |
| Our DFT code | r2scan+rvv10 (spin) | 500 | Co5V1F20 | 12.110 | 62 | −44759.05775 | 3.0064 3.7872 | 0.021 | 0.0012 |
| Our DFT code | r2scan+rvv10 (spin) | 500 | Co5V1F20 | 12.109 | 62 | −44759.05839 | 3.0114 3.7878 | 0.028 | 0.0015 |
| Our DFT code | r2scan+rvv10 (spin) | 500 | Co5V1F20 | 12.113 | 62 | −44759.05863 | 3.0095 3.7835 | 0.020 | 0.0019 |
| Our DFT code | r2scan+rvv10 (spin) | 500 | Co5V1F20 | 12.116 | 62 | −44759.05874 | 3.0067 3.7803 | 0.011 | 0.0006 |
